# More states and competing phases in DFT: SrEuCdSe3O9

DFT here is VASP in r²SCAN+rVV10.

S480, as DFT relaxed it:
Pc; a 10.208, b 12.345, c 6.840, α 90.0, β 96.1, γ 90.0
Sr 2a 0.254 0.898 0.481
Sr 2a 0.413 0.603 0.822
Eu 2a 0.918 0.102 0.341
Eu 2a 0.076 0.396 0.689
Cd 2a 0.751 0.590 0.522
Cd 2a 0.581 0.091 0.642
Se 2a 0.757 0.322 0.525
Se 2a 0.252 0.170 0.497
Se 2a 0.080 0.669 0.670
Se 2a 0.905 0.826 0.352
Se 2a 0.427 0.327 0.815
Se 2a 0.577 0.823 0.641
O 2a 0.153 0.582 0.842
O 2a 0.803 0.782 0.517
O 2a 0.995 0.920 0.494
O 2a 0.982 0.577 0.529
O 2a 0.906 0.304 0.436
O 2a 0.667 0.114 0.332
O 2a 0.814 0.918 0.201
O 2a 0.204 0.684 0.523
O 2a 0.132 0.189 0.649
O 2a 0.332 0.417 0.674
O 2a 0.795 0.572 0.186
O 2a 0.429 0.808 0.732
O 2a 0.669 0.613 0.833
O 2a 0.529 0.283 0.651
O 2a 0.350 0.081 0.637
O 2a 0.541 0.929 0.480
O 2a 0.519 0.583 0.465
O 2a 0.173 0.915 0.828
Sr has 9 O at 2.59–2.96 Å; Eu has 9 O at 2.56–3.06 Å; Cd has 6 O at 2.30–2.44 Å; Se has 3 O at 1.70–1.74 Å.

The relaxation of S480 on the coarser k-mesh, printed by the script:
step   energy/eV  volume/Å³  force/(eV/Å)  pressure/GPa  cycles
   1   -795.6899    864.823        1.0766         1.699      26
   2  -795.67347    848.217        1.1034         2.612      47
   3  -795.88792    860.498        0.2014        -0.067      19
   4  -795.86257    857.933        0.2953        -0.411      33
   5  -795.89559    860.055        0.1465        -0.074     167
   6  -795.86371    859.113        0.2254        -0.069      39
   7  -795.91604    857.728         0.152        -0.014      27
   8  -795.91603    857.728        0.1505         0.101      25
   9  -795.85452    842.911         0.169          1.01      58
  10  -795.89804    858.017        0.2776        -0.109      20
  11  -795.93288    859.231        0.1006        -0.805      35
  12  -795.92785    852.146        0.0705         0.535      31
  13  -795.93739    855.584        0.0645         0.219      36
  14  -795.94125    857.835        0.0394        -0.436      44
  15  -795.94157    856.097        0.0327         0.301      35
  16  -795.94151    857.073          0.03        -0.021      36

VASP's OSZICAR for S480, on the final 4×3×2 k-mesh:
       N       E                     dE             d eps       ncg     rms          rms(c)
DAV:   1     0.669568653220E+04    0.66957E+04   -0.21422E+05 17640   0.182E+03
DAV:   2     0.423068041173E+03   -0.62726E+04   -0.56723E+04 24120   0.797E+02
DAV:   3    -0.853657737271E+03   -0.12767E+04   -0.12049E+04 27285   0.322E+02
DAV:   4    -0.972769686430E+03   -0.11911E+03   -0.11581E+03 28935   0.106E+02
DAV:   5    -0.979901521073E+03   -0.71318E+01   -0.70109E+01 29625   0.267E+01
DAV:   6    -0.980455822031E+03   -0.55430E+00   -0.55026E+00 30495   0.695E+00    0.830E+01
DAV:   7    -0.807904828311E+03    0.17255E+03   -0.45947E+01 25695   0.275E+01    0.548E+01
DAV:   8    -0.793750421198E+03    0.14154E+02   -0.10739E+02 26970   0.320E+01    0.453E+01
DAV:   9    -0.795957287568E+03   -0.22069E+01   -0.14904E+01 27690   0.101E+01    0.395E+01
DAV:  10    -0.795898945891E+03    0.58342E-01   -0.15495E+00 28620   0.559E+00    0.321E+01
DAV:  11    -0.796101471748E+03   -0.20253E+00   -0.32006E+00 27300   0.851E+00    0.245E+01
DAV:  12    -0.795912907635E+03    0.18856E+00   -0.12663E+00 26835   0.482E+00    0.776E+00
DAV:  13    -0.795899450722E+03    0.13457E-01   -0.43040E-01 29970   0.180E+00    0.475E+00
DAV:  14    -0.795918645351E+03   -0.19195E-01   -0.10996E-01 32850   0.869E-01    0.384E+00
DAV:  15    -0.795926131645E+03   -0.74863E-02   -0.61957E-02 30480   0.818E-01    0.220E+00
DAV:  16    -0.795933185867E+03   -0.70542E-02   -0.45866E-02 33510   0.820E-01    0.133E+00
DAV:  17    -0.795933707756E+03   -0.52189E-03   -0.17385E-02 31530   0.437E-01    0.603E-01
DAV:  18    -0.795934283435E+03   -0.57568E-03   -0.31328E-03 33750   0.176E-01    0.480E-01
DAV:  19    -0.795934525470E+03   -0.24203E-03   -0.23632E-03 32775   0.196E-01    0.231E-01
DAV:  20    -0.795934575189E+03   -0.49719E-04   -0.12833E-03 28950   0.109E-01    0.153E-01
DAV:  21    -0.795934641313E+03   -0.66125E-04   -0.37578E-04 33090   0.552E-02    0.172E-01
DAV:  22    -0.795934678332E+03   -0.37018E-04   -0.26474E-04 25650   0.720E-02    0.468E-02
DAV:  23    -0.795934686760E+03   -0.84284E-05   -0.82845E-05 20535   0.292E-02
   1 F= -.79593469E+03 E0= -.79593469E+03  d E =-.680515E-09  mag=    28.0000

S528, as DFT relaxed it:
P1; a 6.850, b 10.224, c 12.369, α 90.0, β 89.9, γ 83.9
Sr 0.520 0.254 0.102
Sr 0.313 0.076 0.602
Sr 0.156 0.918 0.102
Sr 0.812 0.078 0.398
Eu 0.656 0.918 0.895
Eu 0.176 0.414 0.397
Eu 0.021 0.254 0.896
Eu 0.675 0.413 0.603
Cd 0.474 0.751 0.409
Cd 0.355 0.580 0.910
Cd 0.975 0.749 0.590
Cd 0.856 0.580 0.090
Se 0.473 0.753 0.677
Se 0.501 0.252 0.830
Se 0.329 0.080 0.330
Se 0.647 0.904 0.171
Se 0.185 0.426 0.673
Se 0.147 0.904 0.827
Se 0.974 0.755 0.322
Se 0.358 0.576 0.178
Se 0.829 0.078 0.670
Se 0.857 0.576 0.821
Se 0.686 0.427 0.327
Se 0.003 0.252 0.168
O 0.159 0.158 0.416
O 0.482 0.804 0.216
O 0.508 0.997 0.079
O 0.469 0.981 0.419
O 0.563 0.902 0.694
O 0.665 0.664 0.885
O 0.796 0.811 0.081
O 0.659 0.157 0.585
O 0.479 0.201 0.313
O 0.355 0.127 0.816
O 0.299 0.813 0.916
O 0.327 0.336 0.579
O 0.812 0.790 0.428
O 0.270 0.428 0.196
O 0.166 0.663 0.113
O 0.165 0.666 0.386
O 0.349 0.528 0.717
O 0.361 0.349 0.920
O 0.518 0.538 0.071
O 0.312 0.791 0.571
O 0.063 0.903 0.307
O 0.980 0.804 0.784
O 0.018 0.539 0.928
O 0.969 0.980 0.580
O 0.532 0.518 0.417
O 0.853 0.131 0.187
O 0.864 0.350 0.078
O 0.826 0.336 0.421
O 0.980 0.199 0.689
O 0.005 0.998 0.917
O 0.172 0.175 0.081
O 0.033 0.517 0.583
O 0.851 0.528 0.284
O 0.770 0.427 0.805
O 0.676 0.176 0.914
O 0.664 0.665 0.613
Sr has 9 O at 2.60–3.03 Å; Eu has 9 O at 2.56–3.05 Å; Cd has 6 O at 2.31–2.46 Å; Se has 3 O at 1.70–1.73 Å.

The relaxation of S528 on the coarser k-mesh, printed by the script:
step   energy/eV  volume/Å³  force/(eV/Å)  pressure/GPa  cycles
   1   -795.6725    864.748        1.0599         1.721      24
   2  -795.65168    848.483        1.0841         2.537      51
   3  -795.87997    861.127        0.2432         0.013      17
   4  -795.88074      860.9        0.1557        -0.162      45
   5  -795.88639    862.007        0.1332        -0.162      33
   6  -795.88456    861.881        0.1496         0.003      33
   7  -795.88594    861.574        0.0828        -0.072      34
   8  -795.88371    860.666        0.1039         0.124      48
   9  -795.89376    863.069        0.0621         -0.81      28
  10  -795.88685    855.603        0.0995         0.261      44
  11  -795.89555    856.082        0.0689         0.215      30
  12  -795.89122    859.537         0.089        -0.061      32
  13  -795.89912    860.648        0.0644        -0.179      37
  14  -795.89246    860.877         0.109        -0.181      37
  15  -795.90244    858.055        0.0461         0.295      41
  16  -795.90337    860.363        0.0593         -0.11      29
  17  -795.90527    861.352        0.0357         0.022      30

VASP's OSZICAR for S528, on the final 4×3×2 k-mesh:
       N       E                     dE             d eps       ncg     rms          rms(c)
DAV:   1     0.666280654272E+04    0.66628E+04   -0.21404E+05 17640   0.182E+03
DAV:   2     0.419846835443E+03   -0.62430E+04   -0.56482E+04 24090   0.795E+02
DAV:   3    -0.854202252408E+03   -0.12740E+04   -0.12021E+04 27330   0.322E+02
DAV:   4    -0.972600399650E+03   -0.11840E+03   -0.11509E+03 28875   0.106E+02
DAV:   5    -0.979818278215E+03   -0.72179E+01   -0.70941E+01 29670   0.268E+01
DAV:   6    -0.980376799800E+03   -0.55852E+00   -0.55451E+00 30480   0.698E+00    0.826E+01
DAV:   7    -0.807930754935E+03    0.17245E+03   -0.45912E+01 25725   0.275E+01    0.544E+01
DAV:   8    -0.793786958761E+03    0.14144E+02   -0.10700E+02 26970   0.318E+01    0.451E+01
DAV:   9    -0.795957576096E+03   -0.21706E+01   -0.14793E+01 27645   0.100E+01    0.395E+01
DAV:  10    -0.795880358202E+03    0.77218E-01   -0.15366E+00 28635   0.557E+00    0.330E+01
DAV:  11    -0.796088855457E+03   -0.20850E+00   -0.33069E+00 27240   0.878E+00    0.257E+01
DAV:  12    -0.795892877916E+03    0.19598E+00   -0.12650E+00 26640   0.493E+00    0.914E+00
DAV:  13    -0.795874540981E+03    0.18337E-01   -0.97007E-01 30720   0.250E+00    0.555E+00
DAV:  14    -0.795879276938E+03   -0.47360E-02   -0.92487E-02 32355   0.106E+00    0.428E+00
DAV:  15    -0.795888500465E+03   -0.92235E-02   -0.55381E-02 31590   0.814E-01    0.291E+00
DAV:  16    -0.795895810586E+03   -0.73101E-02   -0.22633E-02 30900   0.549E-01    0.192E+00
DAV:  17    -0.795899012781E+03   -0.32022E-02   -0.16138E-02 30075   0.526E-01    0.102E+00
DAV:  18    -0.795898862180E+03    0.15060E-03   -0.13617E-02 32745   0.387E-01    0.374E-01
DAV:  19    -0.795899233756E+03   -0.37158E-03   -0.22767E-03 32160   0.160E-01    0.257E-01
DAV:  20    -0.795899372124E+03   -0.13837E-03   -0.73363E-04 34425   0.789E-02    0.162E-01
DAV:  21    -0.795899538017E+03   -0.16589E-03   -0.42547E-04 30180   0.944E-02    0.155E-01
DAV:  22    -0.795899572017E+03   -0.34000E-04   -0.23739E-04 26745   0.651E-02    0.843E-02
DAV:  23    -0.795899581945E+03   -0.99285E-05   -0.11764E-04 23085   0.391E-02
   1 F= -.79589958E+03 E0= -.79589958E+03  d E =-.326419E-10  mag=    28.0000

S586, as DFT relaxed it:
P1; a 6.846, b 10.213, c 12.365, α 90.1, β 90.0, γ 96.1
Sr 0.518 0.745 0.900
Sr 0.313 0.923 0.400
Sr 0.154 0.082 0.900
Sr 0.177 0.586 0.604
Eu 0.655 0.081 0.105
Eu 0.812 0.922 0.605
Eu 0.020 0.745 0.105
Eu 0.676 0.587 0.398
Cd 0.477 0.249 0.592
Cd 0.356 0.419 0.092
Cd 0.976 0.248 0.411
Cd 0.855 0.419 0.911
Se 0.475 0.245 0.324
Se 0.502 0.749 0.171
Se 0.330 0.920 0.671
Se 0.646 0.095 0.829
Se 0.185 0.573 0.328
Se 0.147 0.095 0.176
Se 0.974 0.243 0.678
Se 0.357 0.424 0.824
Se 0.829 0.919 0.333
Se 0.857 0.424 0.179
Se 0.686 0.573 0.674
Se 0.002 0.747 0.833
O 0.157 0.845 0.587
O 0.483 0.197 0.784
O 0.506 0.004 0.922
O 0.471 0.018 0.582
O 0.566 0.097 0.306
O 0.667 0.334 0.115
O 0.798 0.186 0.919
O 0.661 0.843 0.420
O 0.479 0.797 0.687
O 0.352 0.872 0.186
O 0.299 0.186 0.086
O 0.328 0.665 0.419
O 0.813 0.207 0.572
O 0.269 0.572 0.808
O 0.166 0.336 0.888
O 0.166 0.331 0.614
O 0.350 0.471 0.284
O 0.360 0.650 0.082
O 0.519 0.460 0.930
O 0.315 0.207 0.430
O 0.062 0.094 0.695
O 0.984 0.199 0.219
O 0.018 0.461 0.073
O 0.969 0.017 0.423
O 0.536 0.481 0.583
O 0.852 0.869 0.813
O 0.862 0.650 0.923
O 0.825 0.666 0.582
O 0.977 0.797 0.314
O 0.002 0.002 0.085
O 0.170 0.824 0.920
O 0.032 0.481 0.417
O 0.849 0.470 0.718
O 0.767 0.573 0.194
O 0.675 0.824 0.086
O 0.666 0.334 0.387
Sr has 9 O at 2.59–3.03 Å; Eu has 9 O at 2.57–3.00 Å; Cd has 6 O at 2.30–2.44 Å; Se has 3 O at 1.70–1.73 Å.

The relaxation of S586 on the coarser k-mesh, printed by the script:
step   energy/eV  volume/Å³  force/(eV/Å)  pressure/GPa  cycles
   1   -795.6883    864.877        1.0377         1.669      26
   2  -795.67632    848.574        0.9892         3.199     194
   3      -795.9    859.951        0.1768        -0.015      17
   4  -795.89675    856.346        0.1775         -0.01      34
   5  -795.89594    854.906        0.1842         0.283      43
   6  -795.88031    855.176        0.2045         0.204      41
   7  -795.90544    854.356        0.1049         0.284      37
   8    -795.864    853.733        0.1681         0.364      41
   9   -795.9055    854.356        0.0964         0.271      24
  10  -795.87702    869.251        0.1006         -0.63      17
  11  -795.90091    858.752        0.2012        -0.046      51
  12  -795.92571    860.217        0.0583        -0.038      46
  13  -795.92583    859.523        0.0301        -0.043      29

VASP's OSZICAR for S586, on the final 4×3×2 k-mesh:
       N       E                     dE             d eps       ncg     rms          rms(c)
DAV:   1     0.666774253994E+04    0.66677E+04   -0.21431E+05 17640   0.182E+03
DAV:   2     0.418742252275E+03   -0.62490E+04   -0.56542E+04 24015   0.796E+02
DAV:   3    -0.854342546959E+03   -0.12731E+04   -0.12010E+04 27315   0.322E+02
DAV:   4    -0.972588825289E+03   -0.11825E+03   -0.11494E+03 28980   0.106E+02
DAV:   5    -0.979675657778E+03   -0.70868E+01   -0.69656E+01 29550   0.266E+01
DAV:   6    -0.980243312541E+03   -0.56765E+00   -0.56359E+00 30735   0.695E+00    0.829E+01
DAV:   7    -0.807893698790E+03    0.17235E+03   -0.45930E+01 25500   0.275E+01    0.546E+01
DAV:   8    -0.793803744709E+03    0.14090E+02   -0.10663E+02 26970   0.316E+01    0.453E+01
DAV:   9    -0.795953104070E+03   -0.21494E+01   -0.14651E+01 27615   0.995E+00    0.399E+01
DAV:  10    -0.795891380719E+03    0.61723E-01   -0.15219E+00 28590   0.560E+00    0.333E+01
DAV:  11    -0.796097884855E+03   -0.20650E+00   -0.32184E+00 27210   0.858E+00    0.261E+01
DAV:  12    -0.795911547472E+03    0.18634E+00   -0.11361E+00 26880   0.459E+00    0.927E+00
DAV:  13    -0.795889099262E+03    0.22448E-01   -0.61585E-01 30660   0.228E+00    0.519E+00
DAV:  14    -0.795900311238E+03   -0.11212E-01   -0.10619E-01 32415   0.102E+00    0.408E+00
DAV:  15    -0.795909570221E+03   -0.92590E-02   -0.45683E-02 31005   0.729E-01    0.251E+00
DAV:  16    -0.795917768663E+03   -0.81984E-02   -0.31220E-02 32280   0.672E-01    0.133E+00
DAV:  17    -0.795919874311E+03   -0.21056E-02   -0.26360E-02 30045   0.599E-01    0.800E-01
DAV:  18    -0.795919842487E+03    0.31823E-04   -0.82109E-03 32355   0.348E-01    0.426E-01
DAV:  19    -0.795920311792E+03   -0.46930E-03   -0.33752E-03 32430   0.232E-01    0.325E-01
DAV:  20    -0.795920374609E+03   -0.62817E-04   -0.10005E-03 32445   0.964E-02    0.237E-01
DAV:  21    -0.795920391583E+03   -0.16974E-04   -0.36196E-04 31410   0.474E-02    0.181E-01
DAV:  22    -0.795920493738E+03   -0.10215E-03   -0.38051E-04 27120   0.867E-02    0.196E-01
DAV:  23    -0.795920510296E+03   -0.16558E-04   -0.10187E-04 22005   0.381E-02
   1 F= -.79592051E+03 E0= -.79592051E+03  d E =-.881053E-10  mag=    28.0000

S4, as DFT relaxed it:
P-1; a 9.463, b 9.636, c 10.858, α 83.7, β 81.5, γ 65.2
Sr 2i 0.144 0.288 0.417
Sr 2i 0.239 0.379 0.009
Eu 2i 0.484 0.625 0.760
Eu 2i 0.432 0.276 0.650
Cd 2i 0.904 0.057 0.665
Cd 2i 0.182 0.027 0.912
Se 2i 0.236 0.598 0.496
Se 2i 0.685 0.049 0.433
Se 2i 0.582 0.940 0.830
Se 2i 0.019 0.354 0.776
Se 2i 0.656 0.279 0.894
Se 2i 0.101 0.737 0.837
O 2i 0.303 0.706 0.389
O 2i 0.298 0.903 0.722
O 2i 0.125 0.030 0.526
O 2i 0.002 0.813 0.228
O 2i 0.019 0.897 0.922
O 2i 0.000 0.800 0.710
O 2i 0.661 0.033 0.717
O 2i 0.621 0.225 0.046
O 2i 0.469 0.362 0.848
O 2i 0.040 0.420 0.625
O 2i 0.343 0.114 0.557
O 2i 0.027 0.616 0.916
O 2i 0.321 0.557 0.098
O 2i 0.337 0.244 0.222
O 2i 0.316 0.093 0.047
O 2i 0.208 0.273 0.815
O 2i 0.326 0.419 0.436
O 2i 0.344 0.561 0.617
Sr has 7 O at 2.49–2.70 Å; Eu has 7 O at 2.41–2.68 Å; Cd has 6 or 7 O at 2.27–2.58 Å; Se has 3 O at 1.69–1.74 Å.

The relaxation of S4 on the coarser k-mesh, printed by the script:
step   energy/eV  volume/Å³  force/(eV/Å)  pressure/GPa  cycles
   1  -795.91833    891.228        0.9211         1.635      24
   2  -795.90081     876.83        0.9166         2.529      26
   3  -796.13461    888.707        0.1926          0.24      17
   4  -796.13187    888.627        0.0909        -0.185      25
   5  -796.14598    888.286        0.0631        -0.156      27
   6   -796.1425    887.411        0.0806        -0.151      34
   7  -796.15169    887.309        0.0275         0.044      25

VASP's OSZICAR for S4, on the final 3×3×2 k-mesh:
       N       E                     dE             d eps       ncg     rms          rms(c)
DAV:   1     0.658067862186E+04    0.65807E+04   -0.21427E+05 12600   0.180E+03
DAV:   2     0.413980694363E+03   -0.61667E+04   -0.55736E+04 17220   0.786E+02
DAV:   3    -0.857219337109E+03   -0.12712E+04   -0.12011E+04 19485   0.320E+02
DAV:   4    -0.975512324387E+03   -0.11829E+03   -0.11505E+03 20490   0.106E+02
DAV:   5    -0.982522703513E+03   -0.70104E+01   -0.68784E+01 21120   0.268E+01
DAV:   6    -0.983079597148E+03   -0.55689E+00   -0.55234E+00 21900   0.689E+00    0.866E+01
DAV:   7    -0.808738132384E+03    0.17434E+03   -0.45843E+01 18360   0.281E+01    0.583E+01
DAV:   8    -0.793779639164E+03    0.14958E+02   -0.11408E+02 19575   0.329E+01    0.485E+01
DAV:   9    -0.796096225184E+03   -0.23166E+01   -0.15688E+01 19545   0.103E+01    0.415E+01
DAV:  10    -0.796069494947E+03    0.26730E-01   -0.15555E+00 20610   0.547E+00    0.337E+01
DAV:  11    -0.796264277292E+03   -0.19478E+00   -0.32179E+00 20190   0.813E+00    0.260E+01
DAV:  12    -0.796084020716E+03    0.18026E+00   -0.94468E-01 19485   0.455E+00    0.883E+00
DAV:  13    -0.796108255134E+03   -0.24234E-01   -0.30655E-01 22755   0.173E+00    0.445E+00
DAV:  14    -0.796128074770E+03   -0.19820E-01   -0.74041E-02 24195   0.784E-01    0.333E+00
DAV:  15    -0.796142671955E+03   -0.14597E-01   -0.36647E-02 21450   0.594E-01    0.160E+00
DAV:  16    -0.796149693291E+03   -0.70213E-02   -0.15098E-02 23760   0.367E-01    0.706E-01
DAV:  17    -0.796151250482E+03   -0.15572E-02   -0.61241E-03 23880   0.311E-01    0.209E-01
DAV:  18    -0.796151656250E+03   -0.40577E-03   -0.29825E-03 23010   0.148E-01    0.125E-01
DAV:  19    -0.796151737588E+03   -0.81339E-04   -0.11338E-03 24765   0.853E-02    0.902E-02
DAV:  20    -0.796151870432E+03   -0.13284E-03   -0.51712E-04 21795   0.584E-02    0.139E-01
DAV:  21    -0.796151914297E+03   -0.43865E-04   -0.24044E-04 17580   0.405E-02    0.309E-02
DAV:  22    -0.796151922509E+03   -0.82119E-05   -0.10054E-04 10620   0.233E-02
   1 F= -.79615192E+03 E0= -.79615192E+03  d E =-.221168E-08  mag=    28.0000

S2, as DFT relaxed it:
P1; a 9.468, b 9.642, c 10.858, α 83.6, β 81.4, γ 65.2
Sr 0.477 0.623 0.750
Sr 0.573 0.714 0.341
Sr 0.095 0.956 0.324
Sr 0.849 0.710 0.572
Eu 0.193 0.044 0.916
Eu 0.819 0.959 0.093
Eu 0.767 0.610 0.983
Eu 0.901 0.060 0.684
Cd 0.240 0.390 0.998
Cd 0.431 0.277 0.668
Cd 0.517 0.362 0.244
Cd 0.153 0.306 0.421
Se 0.568 0.933 0.831
Se 0.022 0.380 0.768
Se 0.650 0.286 0.899
Se 0.100 0.737 0.836
Se 0.917 0.274 0.162
Se 0.352 0.689 0.109
Se 0.992 0.613 0.226
Se 0.435 0.071 0.170
Se 0.234 0.596 0.495
Se 0.677 0.057 0.438
Se 0.315 0.981 0.558
Se 0.751 0.395 0.502
O 0.635 0.041 0.723
O 0.633 0.237 0.054
O 0.460 0.364 0.859
O 0.037 0.427 0.613
O 0.337 0.147 0.559
O 0.034 0.628 0.943
O 0.333 0.521 0.106
O 0.353 0.232 0.253
O 0.332 0.133 0.044
O 0.212 0.299 0.808
O 0.317 0.436 0.411
O 0.334 0.533 0.623
O 0.997 0.368 0.050
O 0.957 0.556 0.377
O 0.805 0.696 0.180
O 0.370 0.755 0.958
O 0.678 0.450 0.890
O 0.361 0.951 0.251
O 0.654 0.894 0.429
O 0.669 0.578 0.554
O 0.648 0.427 0.379
O 0.542 0.611 0.146
O 0.657 0.755 0.771
O 0.678 0.896 0.951
O 0.307 0.718 0.417
O 0.293 0.916 0.709
O 0.126 0.061 0.519
O 0.715 0.111 0.286
O 0.012 0.778 0.236
O 0.672 0.302 0.616
O 0.993 0.217 0.780
O 0.011 0.915 0.897
O 0.990 0.774 0.717
O 0.863 0.976 0.485
O 0.000 0.090 0.108
O 0.019 0.241 0.286
Sr has 7 O at 2.48–2.70 Å; Eu has 7 O at 2.42–2.68 Å; Cd has 6 or 7 O at 2.27–2.61 Å; Se has 3 O at 1.69–1.74 Å.

The relaxation of S2 on the coarser k-mesh, printed by the script:
step   energy/eV  volume/Å³  force/(eV/Å)  pressure/GPa  cycles
   1  -795.91366    891.385        0.9748         1.636      23
   2  -795.89671    876.992        0.9853         2.549      24
   3  -796.11965     888.79        0.1228        -0.096      18
   4  -796.11187    886.734        0.1647        -0.378      39
   5  -796.13251    885.562        0.0613         0.151      26
   6  -796.13337     886.77        0.0907        -0.332      26
   7  -796.14157    885.068        0.0403        -0.132      29
   8  -796.13693    883.408        0.0491         0.335      26
   9    -796.143    885.215        0.0446         0.193      37
  10  -796.14111    887.576         0.047         0.187      29
  11  -796.14395    888.395        0.0269        -0.047      30

VASP's OSZICAR for S2, on the final 3×3×2 k-mesh:
       N       E                     dE             d eps       ncg     rms          rms(c)
DAV:   1     0.659229396537E+04    0.65923E+04   -0.21426E+05 12600   0.180E+03
DAV:   2     0.418197780567E+03   -0.61741E+04   -0.55779E+04 17250   0.786E+02
DAV:   3    -0.856907044507E+03   -0.12751E+04   -0.12045E+04 19500   0.320E+02
DAV:   4    -0.975651889571E+03   -0.11874E+03   -0.11549E+03 20550   0.107E+02
DAV:   5    -0.982647940183E+03   -0.69961E+01   -0.68656E+01 21120   0.268E+01
DAV:   6    -0.983198077831E+03   -0.55014E+00   -0.54567E+00 21915   0.687E+00    0.863E+01
DAV:   7    -0.808805525131E+03    0.17439E+03   -0.45998E+01 18645   0.282E+01    0.580E+01
DAV:   8    -0.793793823901E+03    0.15012E+02   -0.11281E+02 19635   0.329E+01    0.485E+01
DAV:   9    -0.796105478612E+03   -0.23117E+01   -0.15666E+01 19455   0.102E+01    0.414E+01
DAV:  10    -0.796059359657E+03    0.46119E-01   -0.15432E+00 20625   0.547E+00    0.338E+01
DAV:  11    -0.796264674100E+03   -0.20531E+00   -0.31553E+00 20085   0.815E+00    0.259E+01
DAV:  12    -0.796085725697E+03    0.17895E+00   -0.90327E-01 19500   0.448E+00    0.918E+00
DAV:  13    -0.796102626309E+03   -0.16901E-01   -0.32741E-01 22245   0.180E+00    0.443E+00
DAV:  14    -0.796122208394E+03   -0.19582E-01   -0.78767E-02 24330   0.850E-01    0.341E+00
DAV:  15    -0.796135930240E+03   -0.13722E-01   -0.38016E-02 21165   0.612E-01    0.159E+00
DAV:  16    -0.796141980192E+03   -0.60500E-02   -0.15918E-02 24120   0.392E-01    0.710E-01
DAV:  17    -0.796143132958E+03   -0.11528E-02   -0.61413E-03 23370   0.338E-01    0.266E-01
DAV:  18    -0.796143562463E+03   -0.42950E-03   -0.30154E-03 23895   0.174E-01    0.171E-01
DAV:  19    -0.796143637108E+03   -0.74645E-04   -0.10876E-03 24165   0.935E-02    0.114E-01
DAV:  20    -0.796143713622E+03   -0.76514E-04   -0.46778E-04 22920   0.528E-02    0.805E-02
DAV:  21    -0.796143797627E+03   -0.84005E-04   -0.24316E-04 17490   0.492E-02    0.402E-02
DAV:  22    -0.796143805542E+03   -0.79144E-05   -0.90166E-05 11100   0.254E-02
   1 F= -.79614381E+03 E0= -.79614381E+03  d E =-.242278E-09  mag=    28.0000

S1483, as DFT relaxed it:
P-1; a 7.116, b 8.104, c 8.747, α 91.8, β 110.8, γ 109.4
Sr 2i 0.076 0.274 0.571
Eu 2i 0.574 0.069 0.765
Cd 2i 0.728 0.616 0.922
Se 2i 0.566 0.333 0.473
Se 2i 0.756 0.340 0.166
Se 2i 0.908 0.008 0.152
O 2i 0.999 0.552 0.678
O 2i 0.471 0.312 0.627
O 2i 0.356 0.501 0.838
O 2i 0.997 0.163 0.849
O 2i 0.795 0.363 0.984
O 2i 0.350 0.097 0.987
O 2i 0.335 0.231 0.297
O 2i 0.865 0.005 0.332
O 2i 0.668 0.166 0.499
Sr has 8 O at 2.55–2.79 Å; Eu has 9 O at 2.52–2.95 Å; Cd has 6 O at 2.30–2.72 Å; Se has 3 O at 1.70–1.73 Å.

The relaxation of S1483 on the coarser k-mesh, printed by the script:
step   energy/eV  volume/Å³  force/(eV/Å)  pressure/GPa  cycles
   1  -397.35332    447.775        0.9032         1.573      30
   2  -397.35824    438.863        0.8715         2.435      28
   3  -397.47299    439.463        0.1385         0.303      24
   4  -397.45671    441.434        0.2906         -0.73      27
   5  -397.49235    439.393        0.0603        -0.103      25
   6  -397.48929    437.294        0.0852         0.375      30
   7  -397.49708    438.849        0.0256        -2.534      43
   8  -397.41146     435.37        0.3897        -0.209      28
   9  -397.49273     437.79        0.0884        -0.079      23
  10  -397.49515    437.935        0.0553         -0.16      30
  11  -397.49439    438.275        0.0753        -0.102      36
  12  -397.49693    438.367        0.0299        -0.134      30

VASP's OSZICAR for S1483, on the final 4×3×3 k-mesh:
       N       E                     dE             d eps       ncg     rms          rms(c)
DAV:   1     0.330023485987E+04    0.33002E+04   -0.10829E+05 11552   0.187E+03
DAV:   2     0.226702989078E+03   -0.30735E+04   -0.28075E+04 15984   0.810E+02
DAV:   3    -0.420979330174E+03   -0.64768E+03   -0.60887E+03 17752   0.330E+02
DAV:   4    -0.485886698411E+03   -0.64907E+02   -0.63193E+02 18848   0.114E+02
DAV:   5    -0.490015247281E+03   -0.41285E+01   -0.40609E+01 19240   0.295E+01
DAV:   6    -0.490357292945E+03   -0.34205E+00   -0.33947E+00 19864   0.782E+00    0.585E+01
DAV:   7    -0.403607093394E+03    0.86750E+02   -0.24553E+01 17024   0.291E+01    0.383E+01
DAV:   8    -0.396342384765E+03    0.72647E+01   -0.61089E+01 17872   0.347E+01    0.327E+01
DAV:   9    -0.397501489116E+03   -0.11591E+01   -0.82095E+00 17880   0.112E+01    0.282E+01
DAV:  10    -0.397452414968E+03    0.49074E-01   -0.88333E-01 18632   0.576E+00    0.233E+01
DAV:  11    -0.397583028618E+03   -0.13061E+00   -0.19033E+00 17856   0.887E+00    0.172E+01
DAV:  12    -0.397539754689E+03    0.43274E-01   -0.73493E-01 17616   0.435E+00    0.847E+00
DAV:  13    -0.397487688118E+03    0.52067E-01   -0.79975E-01 18864   0.349E+00    0.552E+00
DAV:  14    -0.397490121884E+03   -0.24338E-02   -0.90620E-02 18696   0.131E+00    0.330E+00
DAV:  15    -0.397494612836E+03   -0.44910E-02   -0.60984E-02 19552   0.107E+00    0.281E+00
DAV:  16    -0.397492985339E+03    0.16275E-02   -0.40404E-02 19744   0.108E+00    0.138E+00
DAV:  17    -0.397498551250E+03   -0.55659E-02   -0.25941E-02 20840   0.500E-01    0.939E-01
DAV:  18    -0.397496372680E+03    0.21786E-02   -0.11003E-02 21216   0.432E-01    0.549E-01
DAV:  19    -0.397496531478E+03   -0.15880E-03   -0.28667E-03 22248   0.193E-01    0.142E-01
DAV:  20    -0.397496684402E+03   -0.15292E-03   -0.10034E-03 21360   0.138E-01    0.290E-01
DAV:  21    -0.397496745015E+03   -0.60613E-04   -0.56514E-04 20720   0.101E-01    0.122E-01
DAV:  22    -0.397496787902E+03   -0.42887E-04   -0.22642E-04 20688   0.555E-02    0.498E-02
DAV:  23    -0.397496796418E+03   -0.85154E-05   -0.92186E-05 13464   0.389E-02    0.240E-02
DAV:  24    -0.397496802446E+03   -0.60288E-05   -0.37035E-05  9816   0.219E-02
   1 F= -.39749680E+03 E0= -.39749680E+03  d E =-.161432E-06  mag=    13.9995

EuSeO3, as DFT relaxed it:
P21/m; a 4.403, b 5.339, c 6.345, α 90.0, β 106.3, γ 90.0
Eu 2e 0.337 0.750 0.701
Se 2e 0.069 0.750 0.149
O 2e 0.331 0.250 0.885
O 4f 0.186 0.508 0.335
Eu has 9 O at 2.58–2.92 Å; Se has 3 O at 1.71–1.72 Å.

The relaxation of EuSeO3 on the coarser k-mesh, printed by the script:
step   energy/eV  volume/Å³  force/(eV/Å)  pressure/GPa  cycles
   1  -161.35601    146.995         0.099        -1.526      24
   2  -161.37168    144.072        0.0929        -0.516      22
   3  -161.37716    142.701        0.0182          0.13      24
   4  -161.37753    143.196        0.0042        -0.213      22

VASP's OSZICAR for EuSeO3, on the final 8×6×6 k-mesh:
       N       E                     dE             d eps       ncg     rms          rms(c)
DAV:   1     0.121395841866E+04    0.12140E+04   -0.39367E+04 26658   0.199E+03
DAV:   2     0.117067945068E+03   -0.10969E+04   -0.94657E+03 32703   0.702E+02
DAV:   3    -0.155597431173E+03   -0.27267E+03   -0.24931E+03 35397   0.301E+02
DAV:   4    -0.184096451446E+03   -0.28499E+02   -0.27889E+02 37648   0.113E+02
DAV:   5    -0.185398158175E+03   -0.13017E+01   -0.12841E+01 43736   0.274E+01
DAV:   6    -0.185503535441E+03   -0.10538E+00   -0.10495E+00 48342   0.563E+00    0.519E+01
DAV:   7    -0.162361306892E+03    0.23142E+02   -0.10485E+01 38424   0.213E+01    0.327E+01
DAV:   8    -0.160925013753E+03    0.14363E+01   -0.15479E+01 40792   0.237E+01    0.325E+01
DAV:   9    -0.161242040791E+03   -0.31703E+00   -0.18350E+00 42057   0.597E+00    0.283E+01
DAV:  10    -0.162512514964E+03   -0.12705E+01   -0.10142E+00 42630   0.825E+00    0.342E+01
DAV:  11    -0.161267744292E+03    0.12448E+01   -0.15869E+00 40335   0.103E+01    0.113E+01
DAV:  12    -0.161371703709E+03   -0.10396E+00   -0.19843E-01 41744   0.343E+00    0.120E+01
DAV:  13    -0.161406069118E+03   -0.34365E-01   -0.55366E-02 45597   0.172E+00    0.666E+00
DAV:  14    -0.161387526961E+03    0.18542E-01   -0.50279E-02 45480   0.179E+00    0.236E+00
DAV:  15    -0.161371305186E+03    0.16222E-01   -0.31438E-02 43651   0.129E+00    0.830E-01
DAV:  16    -0.161381828788E+03   -0.10524E-01   -0.74770E-03 43096   0.569E-01    0.752E-01
DAV:  17    -0.161388478558E+03   -0.66498E-02   -0.11453E-02 39153   0.825E-01    0.489E-01
DAV:  18    -0.161388968418E+03   -0.48986E-03   -0.38285E-03 47456   0.399E-01    0.354E-01
DAV:  19    -0.161389039412E+03   -0.70994E-04   -0.80770E-04 47536   0.188E-01    0.326E-01
DAV:  20    -0.161389102919E+03   -0.63508E-04   -0.44477E-04 49168   0.135E-01    0.112E-01
DAV:  21    -0.161389132887E+03   -0.29967E-04   -0.13085E-04 46744   0.789E-02    0.571E-02
DAV:  22    -0.161389141590E+03   -0.87034E-05   -0.58534E-05 42544   0.615E-02    0.353E-02
DAV:  23    -0.161389138724E+03    0.28663E-05   -0.22651E-05 38448   0.390E-02
   1 F= -.16138914E+03 E0= -.16138024E+03  d E =-.177985E-01  mag=    13.9904

Eu6SeO12, as DFT relaxed it:
R-3; a 9.802, b 9.802, c 9.488, α 90.0, β 90.0, γ 120.0
Eu 18f 0.743 0.951 0.652
Se 3a 0.000 0.000 0.000
O 18f 0.463 0.841 0.561
O 18f 0.772 0.966 0.404
Eu has 7 O at 2.20–2.59 Å; Se has 6 O at 1.84 Å.

The relaxation of Eu6SeO12 on the coarser k-mesh, printed by the script:
step   energy/eV  volume/Å³  force/(eV/Å)  pressure/GPa  cycles
   1  -369.80172    265.532        0.0957        -1.204      37
   2  -369.82147    263.062        0.0256         0.051      21
   3  -369.82146    263.155         0.004         0.006      18

VASP's OSZICAR for Eu6SeO12, on the final 4×4×4 k-mesh:
       N       E                     dE             d eps       ncg     rms          rms(c)
DAV:   1     0.293678640055E+04    0.29368E+04   -0.80713E+04  8731   0.218E+03
DAV:   2     0.626398409174E+03   -0.23104E+04   -0.19598E+04  8352   0.686E+02
DAV:   3    -0.250564882203E+03   -0.87696E+03   -0.72081E+03 10798   0.336E+02
DAV:   4    -0.415989075019E+03   -0.16542E+03   -0.15684E+03 11365   0.156E+02
DAV:   5    -0.425749515647E+03   -0.97604E+01   -0.93281E+01 13144   0.469E+01
DAV:   6    -0.426355112333E+03   -0.60560E+00   -0.59641E+00 14584   0.107E+01    0.110E+02
DAV:   7    -0.364940096392E+03    0.61415E+02   -0.77756E+01 12280   0.517E+01    0.924E+01
DAV:   8    -0.369202787827E+03   -0.42627E+01   -0.16484E+01 13056   0.184E+01    0.112E+02
DAV:   9    -0.369288345531E+03   -0.85558E-01   -0.25223E+00 12032   0.757E+00    0.132E+02
DAV:  10    -0.371215836883E+03   -0.19275E+01   -0.13149E+01 13264   0.257E+01    0.717E+01
DAV:  11    -0.369961044900E+03    0.12548E+01   -0.40085E+00 11856   0.220E+01    0.626E+01
DAV:  12    -0.369924948933E+03    0.36096E-01   -0.83222E-01 14456   0.504E+00    0.370E+01
DAV:  13    -0.370086485450E+03   -0.16154E+00   -0.24467E-01 15504   0.308E+00    0.294E+01
DAV:  14    -0.369948890019E+03    0.13760E+00   -0.35613E-01 13712   0.685E+00    0.172E+01
DAV:  15    -0.369892842862E+03    0.56047E-01   -0.22120E-01 14896   0.361E+00    0.732E+00
DAV:  16    -0.369851799829E+03    0.41043E-01   -0.14498E-01 15096   0.365E+00    0.776E+00
DAV:  17    -0.369819706890E+03    0.32093E-01   -0.10576E-01 13760   0.308E+00    0.596E+00
DAV:  18    -0.369812461452E+03    0.72454E-02   -0.37726E-02 13752   0.157E+00    0.199E+00
DAV:  19    -0.369830834992E+03   -0.18374E-01   -0.70413E-02 13904   0.233E+00    0.270E+00
DAV:  20    -0.369829598391E+03    0.12366E-02   -0.91858E-03 12800   0.693E-01    0.249E+00
DAV:  21    -0.369822175135E+03    0.74233E-02   -0.67339E-03 13936   0.110E+00    0.178E+00
DAV:  22    -0.369820615599E+03    0.15595E-02   -0.15117E-02 14160   0.132E+00    0.646E-01
DAV:  23    -0.369821213394E+03   -0.59780E-03   -0.68127E-03 13856   0.458E-01    0.105E+00
DAV:  24    -0.369821328162E+03   -0.11477E-03   -0.14257E-03 14104   0.219E-01    0.823E-01
DAV:  25    -0.369821267925E+03    0.60237E-04   -0.72432E-04 13632   0.304E-01    0.690E-01
DAV:  26    -0.369821247774E+03    0.20151E-04   -0.78465E-04 14816   0.261E-01    0.386E-01
DAV:  27    -0.369821212763E+03    0.35011E-04   -0.38742E-04 14424   0.131E-01    0.420E-01
DAV:  28    -0.369821161746E+03    0.51018E-04   -0.15955E-04 14424   0.142E-01    0.326E-01
DAV:  29    -0.369821217860E+03   -0.56114E-04   -0.16828E-04 14504   0.132E-01    0.229E-01
DAV:  30    -0.369821237024E+03   -0.19164E-04   -0.82469E-05 12888   0.749E-02    0.240E-01
DAV:  31    -0.369821242140E+03   -0.51157E-05   -0.31420E-05  8048   0.416E-02
   1 F= -.36982124E+03 E0= -.36982124E+03  d E =-.327656E-09  mag=    36.0008

Eu2SeO6, as DFT relaxed it:
C2/c; a 13.760, b 4.306, c 8.238, α 90.0, β 108.0, γ 90.0
Eu 8f 0.673 0.015 0.085
Se 4e 0.000 0.961 0.250
O 8f 0.742 0.528 0.121
O 8f 0.999 0.730 0.089
O 8f 0.604 0.676 0.301
Eu has 8 O at 2.29–2.69 Å; Se has 4 O at 1.64–1.65 Å.

The relaxation of Eu2SeO6 on the coarser k-mesh, printed by the script:
step   energy/eV  volume/Å³  force/(eV/Å)  pressure/GPa  cycles
   1  -293.96863     235.45        0.1228        -1.569      50
   2  -294.00366    232.474        0.0933        -0.112      34
   3  -294.00867    231.676        0.0271         0.198      36
   4  -294.00956    231.999        0.0043         0.102      15
   5  -294.00964    232.345        0.0042        -0.233      17
   6  -294.00991     232.08        0.0071         0.007      19

VASP's OSZICAR for Eu2SeO6, on the final 6×4×3 k-mesh:
       N       E                     dE             d eps       ncg     rms          rms(c)
DAV:   1     0.255408836868E+04    0.25541E+04   -0.70256E+04 17724   0.213E+03
DAV:   2     0.454815073685E+03   -0.20993E+04   -0.18233E+04 17756   0.762E+02
DAV:   3    -0.231609893045E+03   -0.68642E+03   -0.58092E+03 22346   0.338E+02
DAV:   4    -0.341147271903E+03   -0.10954E+03   -0.10514E+03 22571   0.146E+02
DAV:   5    -0.347090492279E+03   -0.59432E+01   -0.57563E+01 27272   0.425E+01
DAV:   6    -0.347444961786E+03   -0.35447E+00   -0.35098E+00 30273   0.915E+00    0.807E+01
DAV:   7    -0.293070604927E+03    0.54374E+02   -0.45700E+01 25720   0.397E+01    0.663E+01
DAV:   8    -0.293926814462E+03   -0.85621E+00   -0.16854E+01 27120   0.237E+01    0.758E+01
DAV:   9    -0.294480804225E+03   -0.55399E+00   -0.22453E+00 26092   0.728E+00    0.863E+01
DAV:  10    -0.296264062517E+03   -0.17833E+01   -0.31513E+00 26960   0.133E+01    0.873E+01
DAV:  11    -0.293972097247E+03    0.22920E+01   -0.29554E+00 25521   0.277E+01    0.970E+01
DAV:  12    -0.293848147289E+03    0.12395E+00   -0.80498E-01 26272   0.464E+00    0.830E+01
DAV:  13    -0.294216158155E+03   -0.36801E+00   -0.40390E-01 29928   0.548E+00    0.834E+01
DAV:  14    -0.294413426066E+03   -0.19727E+00   -0.24693E-01 28528   0.413E+00    0.854E+01
DAV:  15    -0.294372491918E+03    0.40934E-01   -0.61773E-02 27088   0.221E+00    0.834E+01
DAV:  16    -0.294403078805E+03   -0.30587E-01   -0.32681E-02 26048   0.174E+00    0.798E+01
DAV:  17    -0.294394405643E+03    0.86732E-02   -0.14919E-02 26816   0.830E-01    0.783E+01
DAV:  18    -0.294361293365E+03    0.33112E-01   -0.55667E-03 30560   0.664E-01    0.760E+01
DAV:  19    -0.294301819587E+03    0.59474E-01   -0.55276E-03 27728   0.860E-01    0.728E+01
DAV:  20    -0.294290123675E+03    0.11696E-01   -0.34992E-03 28592   0.345E-01    0.710E+01
DAV:  21    -0.294286760965E+03    0.33627E-02   -0.12401E-03 28264   0.263E-01    0.694E+01
DAV:  22    -0.294241358924E+03    0.45402E-01   -0.89674E-03 27792   0.665E-01    0.621E+01
DAV:  23    -0.294202062360E+03    0.39297E-01   -0.78522E-03 29408   0.603E-01    0.567E+01
DAV:  24    -0.294162083159E+03    0.39979E-01   -0.58443E-03 28824   0.621E-01    0.513E+01
DAV:  25    -0.294125865476E+03    0.36218E-01   -0.82049E-03 27752   0.692E-01    0.446E+01
DAV:  26    -0.294083356663E+03    0.42509E-01   -0.24277E-02 26616   0.111E+00    0.321E+01
DAV:  27    -0.294053560164E+03    0.29796E-01   -0.23626E-02 27312   0.932E-01    0.221E+01
DAV:  28    -0.294038144115E+03    0.15416E-01   -0.77409E-03 28440   0.535E-01    0.166E+01
DAV:  29    -0.294031522117E+03    0.66220E-02   -0.35075E-03 30472   0.323E-01    0.138E+01
DAV:  30    -0.294021976859E+03    0.95453E-02   -0.38312E-03 30056   0.541E-01    0.974E+00
DAV:  31    -0.294016134350E+03    0.58425E-02   -0.35969E-03 28336   0.575E-01    0.690E+00
DAV:  32    -0.294012563356E+03    0.35710E-02   -0.33965E-03 29488   0.543E-01    0.356E+00
DAV:  33    -0.294011584945E+03    0.97841E-03   -0.16919E-03 29232   0.301E-01    0.184E+00
DAV:  34    -0.294011607068E+03   -0.22124E-04   -0.35258E-04 26008   0.124E-01    0.169E+00
DAV:  35    -0.294011647507E+03   -0.40439E-04   -0.82250E-05 26848   0.396E-02    0.179E+00
DAV:  36    -0.294011452942E+03    0.19457E-03   -0.20077E-04 29024   0.159E-01    0.780E-01
DAV:  37    -0.294011278092E+03    0.17485E-03   -0.20889E-04 27440   0.179E-01    0.423E-01
DAV:  38    -0.294011187427E+03    0.90665E-04   -0.29619E-04 29384   0.159E-01    0.205E-01
DAV:  39    -0.294011198675E+03   -0.11248E-04   -0.10985E-04 25168   0.698E-02    0.169E-01
DAV:  40    -0.294011203413E+03   -0.47377E-05   -0.91169E-06 15392   0.388E-02
   1 F= -.29401120E+03 E0= -.29401120E+03  d E =-.128159E-05  mag=    24.0001

Cd3Se3O10, as DFT relaxed it:
P21; a 8.225, b 5.340, c 10.802, α 90.0, β 108.8, γ 90.0
Cd 2a 0.002 0.749 0.129
Cd 2a 0.972 0.738 0.614
Cd 2a 0.364 0.272 0.197
Se 2a 0.254 0.771 0.953
Se 2a 0.279 0.716 0.431
Se 2a 0.657 0.757 0.283
O 2a 0.084 0.864 0.822
O 2a 0.120 0.610 0.488
O 2a 0.166 0.930 0.315
O 2a 0.161 0.534 0.019
O 2a 0.221 0.004 0.052
O 2a 0.265 0.462 0.333
O 2a 0.529 0.964 0.319
O 2a 0.540 0.569 0.164
O 2a 0.752 0.587 0.412
O 2a 0.795 0.905 0.227
Cd has 5 to 7 O at 2.15–2.60 Å; Se has 3 or 4 O at 1.64–1.74 Å.

The relaxation of Cd3Se3O10 on the coarser k-mesh, printed by the script:
step   energy/eV  volume/Å³  force/(eV/Å)  pressure/GPa  cycles
   1  -354.37461    461.811        0.1886        -0.805      10
   2  -354.42155    452.622        0.2106         0.102      11
   3  -354.42792    447.839         0.259         0.114      12
   4  -354.44181    448.737        0.0843          0.11      12
   5  -354.44514    448.962        0.0763        -0.123      12
   6  -354.44527    449.582        0.0662        -0.091      11
   7  -354.44891    449.478          0.05         0.056      12
   8     -354.45    449.135        0.0182        -0.028      12

VASP's OSZICAR for Cd3Se3O10, on the final 5×3×3 k-mesh:
       N       E                     dE             d eps       ncg     rms          rms(c)
DAV:   1    -0.354699602845E+03   -0.35470E+03   -0.88787E+00  6408   0.229E+01    0.395E+00
DAV:   2    -0.354445709028E+03    0.25389E+00   -0.74830E-01  6520   0.666E+00    0.108E+00
DAV:   3    -0.354454362282E+03   -0.86533E-02   -0.16989E-01  6600   0.170E+00    0.815E-01
DAV:   4    -0.354451979410E+03    0.23829E-02   -0.12465E-02  7368   0.610E-01    0.391E-01
DAV:   5    -0.354451087798E+03    0.89161E-03   -0.80040E-03  6864   0.470E-01    0.182E-01
DAV:   6    -0.354450900551E+03    0.18725E-03   -0.22503E-03  6696   0.288E-01    0.816E-02
DAV:   7    -0.354450907317E+03   -0.67661E-05   -0.55506E-04  7080   0.102E-01    0.376E-02
DAV:   8    -0.354450917054E+03   -0.97377E-05   -0.25809E-05  3952   0.416E-02    0.255E-02
DAV:   9    -0.354450927866E+03   -0.10811E-04   -0.21485E-05  3952   0.222E-02    0.103E-02
DAV:  10    -0.354450928306E+03   -0.44006E-06   -0.53416E-06  3096   0.177E-02
   1 F= -.35445093E+03 E0= -.35445093E+03  d E =-.513303E-25

Sr2Se3O8, as DFT relaxed it:
P-1; a 5.694, b 8.400, c 9.103, α 92.8, β 96.4, γ 99.0
Sr 2i 0.298 0.169 0.963
Sr 2i 0.241 0.958 0.351
Se 2i 0.831 0.194 0.240
Se 2i 0.209 0.558 0.178
Se 2i 0.296 0.336 0.585
O 2i 0.543 0.799 0.475
O 2i 0.852 0.756 0.286
O 2i 0.521 0.481 0.698
O 2i 0.702 0.251 0.864
O 2i 0.759 0.556 0.968
O 2i 0.087 0.865 0.589
O 2i 0.443 0.920 0.817
O 2i 0.995 0.912 0.857
Sr has 7 or 8 O at 2.44–2.70 Å; Se has 3 O at 1.65–1.88 Å.

The relaxation of Sr2Se3O8 on the coarser k-mesh, printed by the script:
step   energy/eV  volume/Å³  force/(eV/Å)  pressure/GPa  cycles
   1  -302.26583    443.891        0.1703        -0.702      10
   2  -302.30716    435.047        0.1843        -0.215      17
   3  -302.32387    425.964        0.1149         0.191      14
   4  -302.32918    425.504        0.1373        -0.008      29
   5  -302.33767    428.124        0.0621        -0.132      13
   6  -302.33954    427.675        0.0938             0      12
   7  -302.34076    426.384         0.022         0.079      23

VASP's OSZICAR for Sr2Se3O8, on the final 4×3×3 k-mesh:
       N       E                     dE             d eps       ncg     rms          rms(c)
DAV:   1    -0.302397196938E+03   -0.30240E+03   -0.40858E+00  5928   0.123E+01    0.185E+01
DAV:   2    -0.302369563639E+03    0.27633E-01   -0.44429E-01  6712   0.357E+00    0.103E+01
DAV:   3    -0.302342978701E+03    0.26585E-01   -0.13057E-01  6880   0.256E+00    0.912E-01
DAV:   4    -0.302341455623E+03    0.15231E-02   -0.26980E-02  6688   0.113E+00    0.658E-01
DAV:   5    -0.302341010371E+03    0.44525E-03   -0.59449E-03  7000   0.339E-01    0.110E-01
DAV:   6    -0.302340928034E+03    0.82338E-04   -0.78177E-04  7424   0.221E-01    0.211E-01
DAV:   7    -0.302340941469E+03   -0.13436E-04   -0.24618E-04  6352   0.763E-02    0.690E-02
DAV:   8    -0.302340957221E+03   -0.15752E-04   -0.59812E-05  6112   0.687E-02    0.413E-02
DAV:   9    -0.302340963228E+03   -0.60061E-05   -0.14266E-05  3784   0.211E-02
   1 F= -.30234096E+03 E0= -.30234096E+03  d E =-.735796E-36

SrSeO4, as DFT relaxed it:
P21/c; a 6.836, b 7.315, c 8.633, α 90.0, β 127.2, γ 90.0
Sr 4e 0.175 0.657 0.278
Se 4e 0.689 0.666 0.306
O 4e 0.405 0.716 0.122
O 4e 0.671 0.612 0.483
O 4e 0.806 0.996 0.752
O 4e 0.884 0.661 0.885
Sr has 9 O at 2.55–2.97 Å; Se has 4 O at 1.64–1.66 Å.

The relaxation of SrSeO4 on the coarser k-mesh, printed by the script:
step   energy/eV  volume/Å³  force/(eV/Å)  pressure/GPa  cycles
   1  -272.83944    349.763        0.1483        -0.599      10
   2  -272.85767    342.813        0.1539         0.653      10
   3  -272.86186    343.581        0.0303         0.037      13
   4  -272.86386    344.227        0.0344        -0.234      15
   5   -272.8656    343.726        0.0124         0.019      14

VASP's OSZICAR for SrSeO4, on the final 4×4×3 k-mesh:
       N       E                     dE             d eps       ncg     rms          rms(c)
DAV:   1    -0.272910923986E+03   -0.27291E+03   -0.31270E+00  5826   0.126E+01    0.181E+01
DAV:   2    -0.272865608032E+03    0.45316E-01   -0.27412E-01  6560   0.311E+00    0.999E+00
DAV:   3    -0.272872807572E+03   -0.71995E-02   -0.92215E-02  6562   0.110E+00    0.819E-01
DAV:   4    -0.272870345637E+03    0.24619E-02   -0.28117E-02  6880   0.102E+00    0.113E+00
DAV:   5    -0.272870007194E+03    0.33844E-03   -0.33904E-03  6636   0.357E-01    0.261E-01
DAV:   6    -0.272869996526E+03    0.10668E-04   -0.25300E-04  6776   0.881E-02    0.411E-02
DAV:   7    -0.272869995516E+03    0.10101E-05   -0.21607E-05  4656   0.326E-02
   1 F= -.27287000E+03 E0= -.27287000E+03  d E =-.187752E-22
